# Thermodynamic integration for S39: TaVCu18As3PO24

Its self-consistent runs, the preliminary ones and those for corrections included. Energies and band edges depend on the cutoff and k-points, and different programs and functionals share no zero
| Program | Functional | Cutoff (eV) | Cell | Å³/atom | k-points | Energy (eV) | Pressure (GPa) | Largest force (eV/Å) |
| --- | --- | --- | --- | --- | --- | --- | --- | --- |
| VASP | r2scan+rvv10 | 600 | Cu18Ta1V1As3P1O24 | 11.461 | 26 | −499.72085 | −0.255 | 0.0501 |
| VASP | r2scan+rvv10 | 600 | Cu18Ta1V1As3P1O24 | 11.801 | 10 | −484.75829 | 1.015 | 4.3972 |
| VASP | r2scan+rvv10 | 600 | Cu36Ta2V2As6P2O48 | 11.891 | 6 | −963.13738 | −2.108 | 5.2365 |
| VASP | r2scan+rvv10 | 600 | Cu36Ta2V2As6P2O48 | 12.350 | 6 | −952.49822 | −1.329 | 7.9037 |
| VASP | r2scan+rvv10 | 600 | Cu36Ta2V2As6P2O48 | 11.411 | 6 | −994.52164 | −0.747 | 4.0027 |
| VASP | r2scan+rvv10 | 600 | Cu18Ta1V1As3P1O24 | 12.415 | 10 | −478.75704 | −4.057 | 6.9147 |
| VASP | r2scan+rvv10 | 600 | Cu36Ta2V2As6P2O48 | 12.303 | 6 | −958.38344 | −2.422 | 6.6956 |
| VASP | r2scan+rvv10 | 600 | Cu36Ta2V2As6P2O48 | 12.296 | 6 | −971.98806 | −2.812 | 6.2109 |
| VASP | r2scan+rvv10 | 600 | Cu36Ta2V2As6P2O48 | 11.749 | 6 | −986.92428 | −2.189 | 4.2496 |
| VASP | r2scan+rvv10 | 600 | Cu18Ta1V1As3P1O24 | 12.222 | 10 | −481.01345 | −2.730 | 4.3123 |
| VASP | r2scan+rvv10 | 600 | Cu36Ta2V2As6P2O48 | 12.023 | 6 | −987.99453 | −5.502 | 5.9603 |
| VASP | r2scan+rvv10 | 600 | Cu36Ta2V2As6P2O48 | 11.682 | 6 | −992.59585 | −4.049 | 3.5854 |
| VASP | r2scan+rvv10 | 600 | Cu36Ta2V2As6P2O48 | 11.658 | 6 | −988.39512 | −1.910 | 4.1941 |
| VASP | r2scan+rvv10 | 600 | Cu18Ta1V1As3P1O24 | 12.628 | 10 | −477.03728 | −5.136 | 6.5066 |
